# The sliding calculation for S24: Zn4HI7

Its self-consistent runs, the preliminary ones and those for corrections included. Energies and band edges depend on the cutoff and k-points, and different programs and functionals share no zero
| Program | Functional | Cutoff (eV) | Cell | Å³/atom | k-points | Energy (eV) | Pressure (GPa) | Largest force (eV/Å) |
| --- | --- | --- | --- | --- | --- | --- | --- | --- |
| VASP | r2scan+rvv10 | 600 | Zn8H2I14 | 35.831 | 10 | −429.14511 | 1.576 | 0.0144 |
| VASP | r2scan+rvv10 | 600 | Zn8H2I14 | 43.657 | 14 | −428.36584 | 0.083 | 0.5642 |
| VASP | r2scan+rvv10 | 600 | Zn8H2I14 | 36.244 | 14 | −429.13637 | −0.070 | 0.0459 |
| VASP | r2scan+rvv10 | 600 | Zn8H2I14 | 39.826 | 14 | −428.71335 | −0.027 | 0.1801 |
| VASP | r2scan+rvv10 | 600 | Zn8H2I14 | 39.501 | 14 | −428.70707 | −0.017 | 0.2236 |
| VASP | r2scan+rvv10 | 600 | Zn8H2I14 | 38.479 | 14 | −428.64176 | 0.114 | 0.4392 |
| VASP | r2scan+rvv10 | 600 | Zn8H2I14 | 37.999 | 14 | −428.57868 | 0.219 | 0.5805 |
| VASP | r2scan+rvv10 | 600 | Zn8H2I14 | 37.611 | 14 | −428.51028 | 0.181 | 0.7141 |
| VASP | r2scan+rvv10 | 600 | Zn8H2I14 | 37.151 | 14 | −428.40788 | 0.327 | 0.8904 |
| VASP | r2scan+rvv10 | 600 | Zn8H2I14 | 43.464 | 14 | −428.42449 | 0.056 | 0.2729 |
| VASP | r2scan+rvv10 | 600 | Zn8H2I14 | 38.862 | 14 | −428.69870 | 0.008 | 0.6126 |
| VASP | r2scan+rvv10 | 600 | Zn8H2I14 | 38.567 | 14 | −428.68954 | −0.034 | 0.7150 |
| VASP | r2scan+rvv10 | 600 | Zn8H2I14 | 37.349 | 14 | −428.57597 | 0.169 | 1.2217 |
| VASP | r2scan+rvv10 | 600 | Zn8H2I14 | 37.096 | 14 | −428.52837 | 0.224 | 1.3396 |
| VASP | r2scan+rvv10 | 600 | Zn8H2I14 | 42.720 | 14 | −428.46828 | 0.060 | 0.4111 |
| VASP | r2scan+rvv10 | 600 | Zn8H2I14 | 42.599 | 14 | −428.44955 | 0.038 | 0.4647 |
| VASP | r2scan+rvv10 | 600 | Zn8H2I14 | 42.221 | 14 | −428.36982 | 0.124 | 0.6680 |
| VASP | r2scan+rvv10 | 600 | Zn8H2I14 | 40.571 | 14 | −428.66826 | −0.020 | 0.1705 |
| VASP | r2scan+rvv10 | 600 | Zn8H2I14 | 40.278 | 14 | −428.65490 | 0.023 | 0.2263 |
| VASP | r2scan+rvv10 | 600 | Zn8H2I14 | 39.559 | 14 | −428.58408 | 0.107 | 0.4290 |
| VASP | r2scan+rvv10 | 600 | Zn8H2I14 | 39.204 | 14 | −428.52149 | 0.158 | 0.5683 |
| VASP | r2scan+rvv10 | 600 | Zn8H2I14 | 42.968 | 14 | −428.56943 | 0.007 | 0.1324 |
| VASP | r2scan+rvv10 | 600 | Zn8H2I14 | 42.734 | 14 | −428.55037 | 0.026 | 0.1829 |
| VASP | r2scan+rvv10 | 600 | Zn8H2I14 | 42.188 | 14 | −428.46581 | 0.123 | 0.3614 |
| VASP | r2scan+rvv10 | 600 | Zn8H2I14 | 41.756 | 14 | −428.46248 | 0.054 | 0.2695 |
| VASP | r2scan+rvv10 | 600 | Zn8H2I14 | 40.791 | 14 | −428.54230 | 0.032 | 0.3380 |
| VASP | r2scan+rvv10 | 600 | Zn8H2I14 | 40.623 | 14 | −428.52184 | 0.050 | 0.3853 |
| VASP | r2scan+rvv10 | 600 | Zn8H2I14 | 40.132 | 14 | −428.43753 | 0.118 | 0.5606 |
| VASP | r2scan+rvv10 | 600 | Zn8H2I14 | 42.858 | 14 | −428.50885 | 0.071 | 0.4511 |
| VASP | r2scan+rvv10 | 600 | Zn8H2I14 | 42.695 | 14 | −428.48858 | 0.156 | 0.5302 |
| VASP | r2scan+rvv10 | 600 | Zn8H2I14 | 42.422 | 14 | −428.44361 | 0.046 | 0.6914 |
| VASP | r2scan+rvv10 | 600 | Zn8H2I14 | 42.141 | 14 | −428.37857 | 0.142 | 0.8986 |
| VASP | r2scan+rvv10 | 600 | Zn8H2I14 | 39.826 | 14 | −428.53887 | 0.048 | 0.3253 |
| VASP | r2scan+rvv10 | 600 | Zn8H2I14 | 39.664 | 14 | −428.51860 | 0.068 | 0.3824 |
| VASP | r2scan+rvv10 | 600 | Zn8H2I14 | 39.124 | 14 | −428.42467 | 0.133 | 0.6272 |
| VASP | r2scan+rvv10 | 600 | Zn8H2I14 | 39.303 | 14 | −428.58435 | −0.017 | 0.6959 |
| VASP | r2scan+rvv10 | 600 | Zn8H2I14 | 39.071 | 14 | −428.56546 | 0.115 | 0.8034 |
| VASP | r2scan+rvv10 | 600 | Zn8H2I14 | 38.520 | 14 | −428.50326 | 0.105 | 1.0959 |
| VASP | r2scan+rvv10 | 600 | Zn8H2I14 | 37.914 | 14 | −428.39986 | 0.257 | 1.4724 |
| VASP | r2scan+rvv10 | 600 | Zn8H2I14 | 43.051 | 14 | −428.43940 | 0.054 | 0.3993 |
| VASP | r2scan+rvv10 | 600 | Zn8H2I14 | 36.850 | 14 | −428.69155 | 0.151 | 0.3822 |
| VASP | r2scan+rvv10 | 600 | Zn8H2I14 | 42.830 | 14 | −428.44680 | 0.055 | 0.2638 |
| VASP | r2scan+rvv10 | 600 | Zn8H2I14 | 42.885 | 14 | −428.57638 | 0.019 | 0.1414 |
| VASP | r2scan+rvv10 | 600 | Zn8H2I14 | 42.643 | 14 | −428.55880 | 0.037 | 0.1683 |
| VASP | r2scan+rvv10 | 600 | Zn8H2I14 | 42.037 | 14 | −428.47005 | 0.170 | 0.3643 |
| VASP | r2scan+rvv10 | 600 | Zn8H2I14 | 42.830 | 14 | −428.47876 | 0.069 | 0.2503 |
| VASP | r2scan+rvv10 | 600 | Zn8H2I14 | 42.715 | 14 | −428.46031 | 0.064 | 0.2851 |
| VASP | r2scan+rvv10 | 600 | Zn8H2I14 | 42.467 | 14 | −428.40963 | 0.094 | 0.3749 |
| VASP | r2scan+rvv10 | 600 | Zn8H2I14 | 40.460 | 14 | −428.68178 | −0.035 | 0.1591 |
| VASP | r2scan+rvv10 | 600 | Zn8H2I14 | 40.143 | 14 | −428.67394 | −0.012 | 0.1953 |
| VASP | r2scan+rvv10 | 600 | Zn8H2I14 | 39.245 | 14 | −428.60229 | 0.098 | 0.3566 |
| VASP | r2scan+rvv10 | 600 | Zn8H2I14 | 38.843 | 14 | −428.54010 | 0.207 | 0.4593 |
| VASP | r2scan+rvv10 | 600 | Zn8H2I14 | 38.603 | 14 | −428.49186 | 0.314 | 0.5534 |
| VASP | r2scan+rvv10 | 600 | Zn8H2I14 | 36.106 | 14 | −428.80994 | 0.189 | 0.3047 |
| VASP | r2scan+rvv10 | 600 | Zn8H2I14 | 42.169 | 14 | −428.48166 | 0.035 | 0.4944 |
| VASP | r2scan+rvv10 | 600 | Zn8H2I14 | 42.028 | 14 | −428.46147 | 0.105 | 0.5729 |
| VASP | r2scan+rvv10 | 600 | Zn8H2I14 | 41.761 | 14 | −428.41294 | 0.079 | 0.7473 |
| VASP | r2scan+rvv10 | 600 | Zn8H2I14 | 42.582 | 14 | −428.38159 | 0.072 | 0.6617 |
| VASP | r2scan+rvv10 | 600 | Zn8H2I14 | 39.496 | 14 | −428.59853 | 0.017 | 0.3747 |
| VASP | r2scan+rvv10 | 600 | Zn8H2I14 | 39.284 | 14 | −428.57871 | 0.038 | 0.4324 |
| VASP | r2scan+rvv10 | 600 | Zn8H2I14 | 38.633 | 14 | −428.49082 | 0.123 | 0.6505 |
| VASP | r2scan+rvv10 | 600 | Zn8H2I14 | 38.311 | 14 | −428.42892 | 0.178 | 0.7826 |
| VASP | r2scan+rvv10 | 600 | Zn8H2I14 | 37.264 | 14 | −428.95957 | −0.059 | 0.2745 |
| VASP | r2scan+rvv10 | 600 | Zn8H2I14 | 36.828 | 14 | −428.98039 | −0.049 | 0.3461 |
| VASP | r2scan+rvv10 | 600 | Zn8H2I14 | 35.594 | 14 | −428.98333 | 0.095 | 0.6224 |
| VASP | r2scan+rvv10 | 600 | Zn8H2I14 | 35.023 | 14 | −428.93351 | 0.260 | 0.7752 |
| VASP | r2scan+rvv10 | 600 | Zn8H2I14 | 34.690 | 14 | −428.87800 | 0.306 | 0.8698 |
| VASP | r2scan+rvv10 | 600 | Zn8H2I14 | 43.685 | 14 | −428.40426 | 0.050 | 0.5221 |
| VASP | r2scan+rvv10 | 600 | Zn8H2I14 | 38.752 | 14 | −428.67451 | 0.002 | 0.3270 |
| VASP | r2scan+rvv10 | 600 | Zn8H2I14 | 38.501 | 14 | −428.65807 | 0.036 | 0.3817 |
| VASP | r2scan+rvv10 | 600 | Zn8H2I14 | 37.713 | 14 | −428.57074 | 0.117 | 0.5946 |
| VASP | r2scan+rvv10 | 600 | Zn8H2I14 | 37.297 | 14 | −428.49755 | 0.233 | 0.7314 |
| VASP | r2scan+rvv10 | 600 | Zn8H2I14 | 42.748 | 14 | −428.50904 | 0.031 | 0.2514 |
| VASP | r2scan+rvv10 | 600 | Zn8H2I14 | 42.596 | 14 | −428.48823 | 0.062 | 0.2916 |
| VASP | r2scan+rvv10 | 600 | Zn8H2I14 | 42.265 | 14 | −428.42580 | 0.121 | 0.4056 |
| VASP | r2scan+rvv10 | 600 | Zn8H2I14 | 41.590 | 14 | −428.59347 | 0.030 | 0.1790 |
| VASP | r2scan+rvv10 | 600 | Zn8H2I14 | 41.356 | 14 | −428.57683 | 0.027 | 0.2371 |
| VASP | r2scan+rvv10 | 600 | Zn8H2I14 | 40.648 | 14 | −428.47980 | 0.127 | 0.4786 |
| VASP | r2scan+rvv10 | 600 | Zn8H2I14 | 43.133 | 14 | −428.51868 | 0.006 | 0.3173 |
| VASP | r2scan+rvv10 | 600 | Zn8H2I14 | 42.949 | 14 | −428.49730 | 0.052 | 0.4035 |
| VASP | r2scan+rvv10 | 600 | Zn8H2I14 | 42.557 | 14 | −428.42933 | 0.104 | 0.6364 |
| VASP | r2scan+rvv10 | 600 | Zn8H2I14 | 43.354 | 14 | −428.40519 | 0.061 | 0.2635 |
| VASP | r2scan+rvv10 | 600 | Zn8H2I14 | 40.571 | 14 | −428.67572 | −0.025 | 0.2603 |
| VASP | r2scan+rvv10 | 600 | Zn8H2I14 | 40.262 | 14 | −428.66638 | 0.001 | 0.3310 |
| VASP | r2scan+rvv10 | 600 | Zn8H2I14 | 39.408 | 14 | −428.59519 | 0.098 | 0.6080 |
| VASP | r2scan+rvv10 | 600 | Zn8H2I14 | 39.005 | 14 | −428.52965 | 0.203 | 0.7850 |
| VASP | r2scan+rvv10 | 600 | Zn8H2I14 | 42.500 | 14 | −428.41001 | 0.064 | 0.3216 |
| VASP | r2scan+rvv10 | 600 | Zn8H2I14 | 41.783 | 14 | −428.43911 | 0.071 | 0.3776 |
| VASP | r2scan+rvv10 | 600 | Zn8H2I14 | 38.504 | 14 | −428.74741 | −0.003 | 0.2685 |
| VASP | r2scan+rvv10 | 600 | Zn8H2I14 | 38.192 | 14 | −428.74033 | 0.043 | 0.3210 |
| VASP | r2scan+rvv10 | 600 | Zn8H2I14 | 37.225 | 14 | −428.68066 | 0.121 | 0.5363 |
| VASP | r2scan+rvv10 | 600 | Zn8H2I14 | 36.638 | 14 | −428.60908 | 0.204 | 0.7013 |
| VASP | r2scan+rvv10 | 600 | Zn8H2I14 | 36.145 | 14 | −428.52387 | 0.269 | 0.8596 |
| VASP | r2scan+rvv10 | 600 | Zn8H2I14 | 35.855 | 14 | −428.46002 | 0.362 | 0.9559 |
| VASP | r2scan+rvv10 | 600 | Zn8H2I14 | 38.476 | 14 | −428.79559 | −0.003 | 0.3094 |
| VASP | r2scan+rvv10 | 600 | Zn8H2I14 | 38.212 | 14 | −428.77903 | 0.009 | 0.3802 |
| VASP | r2scan+rvv10 | 600 | Zn8H2I14 | 37.589 | 14 | −428.68669 | 0.136 | 0.6039 |
| VASP | r2scan+rvv10 | 600 | Zn8H2I14 | 43.437 | 14 | −428.44180 | 0.027 | 0.2511 |
| VASP | r2scan+rvv10 | 600 | Zn8H2I14 | 42.059 | 14 | −428.57295 | −0.037 | 0.1955 |
| VASP | r2scan+rvv10 | 600 | Zn8H2I14 | 41.824 | 14 | −428.55250 | 0.116 | 0.2397 |
| VASP | r2scan+rvv10 | 600 | Zn8H2I14 | 41.444 | 14 | −428.50092 | 0.082 | 0.3418 |
| VASP | r2scan+rvv10 | 600 | Zn8H2I14 | 41.138 | 14 | −428.43799 | 0.163 | 0.4557 |
| VASP | r2scan+rvv10 | 600 | Zn8H2I14 | 43.657 | 14 | −428.37527 | 0.083 | 0.5039 |
| VASP | r2scan+rvv10 | 600 | Zn8H2I14 | 41.177 | 14 | −428.39489 | 0.098 | 0.7536 |
| VASP | r2scan+rvv10 | 600 | Zn8H2I14 | 36.103 | 14 | −428.90171 | 0.083 | 0.4400 |
| VASP | r2scan+rvv10 | 600 | Zn8H2I14 | 36.376 | 14 | −428.80916 | 0.124 | 0.4194 |
| VASP | r2scan+rvv10 | 600 | Zn8H2I14 | 36.327 | 14 | −428.84048 | 0.106 | 0.2813 |
| VASP | r2scan+rvv10 | 600 | Zn8H2I14 | 42.252 | 14 | −428.48185 | 0.081 | 0.3367 |
| VASP | r2scan+rvv10 | 600 | Zn8H2I14 | 36.351 | 14 | −428.44891 | 0.375 | 0.8422 |
| VASP | r2scan+rvv10 | 600 | Zn8H2I14 | 36.704 | 14 | −428.63521 | 0.192 | 0.5688 |
| VASP | r2scan+rvv10 | 600 | Zn8H2I14 | 37.120 | 14 | −428.76951 | 0.076 | 0.3415 |
| VASP | r2scan+rvv10 | 600 | Zn8H2I14 | 41.780 | 14 | −428.50674 | 0.092 | 0.3152 |
| VASP | r2scan+rvv10 | 600 | Zn8H2I14 | 40.466 | 14 | −428.46151 | 0.122 | 0.4427 |
| VASP | r2scan+rvv10 | 600 | Zn8H2I14 | 36.178 | 14 | −429.04897 | −0.020 | 0.2553 |
| VASP | r2scan+rvv10 | 600 | Zn8H2I14 | 35.861 | 14 | −429.03692 | 0.034 | 0.3220 |
| VASP | r2scan+rvv10 | 600 | Zn8H2I14 | 35.296 | 14 | −428.96748 | 0.152 | 0.4965 |
| VASP | r2scan+rvv10 | 600 | Zn8H2I14 | 37.316 | 14 | −428.89531 | 0.016 | 0.1837 |
| VASP | r2scan+rvv10 | 600 | Zn8H2I14 | 37.107 | 14 | −428.87337 | 0.051 | 0.2095 |
| VASP | r2scan+rvv10 | 600 | Zn8H2I14 | 36.776 | 14 | −428.81400 | 0.128 | 0.2712 |
| VASP | r2scan+rvv10 | 600 | Zn8H2I14 | 42.172 | 14 | −428.44221 | 0.210 | 0.6369 |
| VASP | r2scan+rvv10 | 600 | Zn8H2I14 | 42.147 | 14 | −428.48606 | 0.095 | 0.3272 |
| VASP | r2scan+rvv10 | 600 | Zn8H2I14 | 41.331 | 14 | −428.21702 | 0.202 | 1.1860 |
| VASP | r2scan+rvv10 | 600 | Zn8H2I14 | 41.450 | 14 | −428.25740 | 0.159 | 1.0697 |
| VASP | r2scan+rvv10 | 600 | Zn8H2I14 | 41.764 | 14 | −428.34572 | 0.129 | 0.8057 |
| VASP | r2scan+rvv10 | 600 | Zn8H2I14 | 36.451 | 14 | −429.07829 | −0.065 | 0.1571 |
| VASP | r2scan+rvv10 | 600 | Zn8H2I14 | 36.015 | 14 | −429.09200 | −0.029 | 0.1798 |
| VASP | r2scan+rvv10 | 600 | Zn8H2I14 | 35.153 | 14 | −429.05130 | 0.113 | 0.3129 |
| VASP | r2scan+rvv10 | 600 | Zn8H2I14 | 34.816 | 14 | −428.99718 | 0.286 | 0.4065 |
| VASP | r2scan+rvv10 | 600 | Zn8H2I14 | 41.681 | 14 | −428.52211 | 0.056 | 0.3525 |
| VASP | r2scan+rvv10 | 600 | Zn8H2I14 | 41.563 | 14 | −428.50298 | 0.057 | 0.4006 |
| VASP | r2scan+rvv10 | 600 | Zn8H2I14 | 41.259 | 14 | −428.44116 | 0.149 | 0.5408 |
| VASP | r2scan+rvv10 | 600 | Zn8H2I14 | 41.902 | 14 | −428.50708 | 0.106 | 0.3621 |
| VASP | r2scan+rvv10 | 600 | Zn8H2I14 | 36.376 | 14 | −428.47860 | 0.300 | 0.8159 |
| VASP | r2scan+rvv10 | 600 | Zn8H2I14 | 36.693 | 14 | −428.63772 | 0.165 | 0.5772 |
| VASP | r2scan+rvv10 | 600 | Zn8H2I14 | 37.084 | 14 | −428.76307 | 0.055 | 0.3648 |
| VASP | r2scan+rvv10 | 600 | Zn8H2I14 | 41.778 | 14 | −428.51233 | 0.076 | 0.4415 |
| VASP | r2scan+rvv10 | 600 | Zn8H2I14 | 40.763 | 14 | −428.37649 | 0.127 | 0.5194 |
